# A search under pressure: CsAlSnAs2

DFT here is VASP in r²SCAN+rVV10.

S168 at 5 GPa, as DFT relaxed it:
C2/m; a 14.467, b 3.920, c 9.745, α 90.0, β 108.4, γ 90.0
Cs 4i 0.593 0.500 0.232
Al 4i 0.793 0.000 0.117
Sn 4i 0.922 0.500 0.367
As 4i 0.803 0.000 0.377
As 4i 0.876 0.500 0.051
Cs has 7 As at 3.52–3.65 Å; Al has 4 As at 2.47–2.49 Å; Sn has 3 As at 2.62–2.94 Å.

VASP's OSZICAR for S168 at 5 GPa, and the stress from its OUTCAR, to which the script adds a correction for the finite basis (the Pulay stress):
       N       E                     dE             d eps       ncg     rms          rms(c)
DAV:   1    -0.176542159385E+03   -0.17654E+03   -0.36016E+00  8088   0.167E+01    0.338E+00
DAV:   2    -0.176516885397E+03    0.25274E-01   -0.19451E-01  8752   0.489E+00    0.224E+00
DAV:   3    -0.176520982498E+03   -0.40971E-02   -0.14511E-01  8360   0.293E+00    0.589E-01
DAV:   4    -0.176517619725E+03    0.33628E-02   -0.25516E-02  7824   0.132E+00    0.514E-01
DAV:   5    -0.176517862055E+03   -0.24233E-03   -0.45748E-03  8856   0.465E-01    0.210E-01
DAV:   6    -0.176517818044E+03    0.44011E-04   -0.92844E-04  8552   0.238E-01    0.997E-02
DAV:   7    -0.176517783336E+03    0.34708E-04   -0.18997E-04  7592   0.105E-01    0.698E-02
DAV:   8    -0.176517804295E+03   -0.20959E-04   -0.46486E-05  7128   0.851E-02    0.223E-02
DAV:   9    -0.176517798295E+03    0.59996E-05   -0.51107E-06  4024   0.205E-02    0.126E-02
DAV:  10    -0.176517794022E+03    0.42734E-05   -0.11086E-06  3248   0.262E-02    0.362E-03
DAV:  11    -0.176517793903E+03    0.11866E-06   -0.67127E-07  3152   0.195E-02
   1 F= -.17651779E+03 E0= -.17651779E+03  d E =-.101469E-22
  in kB      49.53734    47.97538    50.03164     0.00000     0.00000    -0.45343
  external pressure =       49.18 kB  Pullay stress =        0.00 kB

S15 at 5 GPa, as DFT relaxed it:
P21/m; a 11.400, b 3.867, c 12.145, α 90.0, β 92.1, γ 90.0
Cs 2e 0.935 0.750 0.310
Cs 2e 0.368 0.250 0.927
Al 2e 0.919 0.750 0.954
Al 2e 0.696 0.250 0.516
Sn 2e 0.775 0.750 0.777
Sn 2e 0.494 0.750 0.358
As 2e 0.643 0.250 0.320
As 2e 0.871 0.250 0.067
As 2e 0.366 0.750 0.174
As 2e 0.184 0.250 0.432
Cs has 7 As at 3.31–3.85 Å; Al has 3 As at 2.41–2.44 Å; Sn has 3 As at 2.59–2.63 Å.

VASP's OSZICAR for S15 at 5 GPa, and the stress from its OUTCAR, to which the script adds a correction for the finite basis (the Pulay stress):
       N       E                     dE             d eps       ncg     rms          rms(c)
DAV:   1    -0.353252918094E+03   -0.35325E+03   -0.71380E+00  7008   0.161E+01    0.581E+00
DAV:   2    -0.353226545456E+03    0.26373E-01   -0.39963E-01  7936   0.713E+00    0.381E+00
DAV:   3    -0.353238160407E+03   -0.11615E-01   -0.23204E-01  7976   0.297E+00    0.107E+00
DAV:   4    -0.353233838496E+03    0.43219E-02   -0.53487E-02  7960   0.198E+00    0.914E-01
DAV:   5    -0.353234496700E+03   -0.65820E-03   -0.53601E-03  8680   0.578E-01    0.757E-01
DAV:   6    -0.353234850981E+03   -0.35428E-03   -0.10875E-03  7600   0.286E-01    0.101E-01
DAV:   7    -0.353234650440E+03    0.20054E-03   -0.58792E-04  8112   0.208E-01    0.786E-02
DAV:   8    -0.353234650405E+03    0.34772E-07   -0.14362E-04  6000   0.598E-02    0.422E-02
DAV:   9    -0.353234633022E+03    0.17383E-04   -0.64095E-06  3416   0.419E-02    0.327E-02
DAV:  10    -0.353234612160E+03    0.20863E-04   -0.12750E-05  3680   0.470E-02    0.541E-03
DAV:  11    -0.353234612401E+03   -0.24180E-06   -0.47447E-06  3224   0.458E-02
   1 F= -.35323461E+03 E0= -.35323461E+03  d E =-.111233E-30
  in kB      49.62223    48.19920    49.96481     0.00000     0.00000     0.13942
  external pressure =       49.26 kB  Pullay stress =        0.00 kB

S1 at 5 GPa, as DFT relaxed it:
C2/m; a 18.323, b 3.928, c 16.190, α 90.0, β 111.9, γ 90.0
Cs 2b 0.000 0.500 0.000
Cs 4i 0.935 0.000 0.725
Cs 2c 0.000 0.000 0.500
Al 4i 0.854 0.500 0.136
Al 4i 0.218 0.000 0.544
Sn 4i 0.299 0.500 0.921
Sn 4i 0.195 0.000 0.697
As 4i 0.669 0.000 0.169
As 4i 0.901 0.000 0.084
As 4i 0.850 0.500 0.540
As 4i 0.102 0.500 0.704
Cs has 6 to 8 As at 3.27–3.76 Å; Al has 3 As at 2.41–2.45 Å; Sn has 3 As at 2.61–2.64 Å.

VASP's OSZICAR for S1 at 5 GPa, and the stress from its OUTCAR, to which the script adds a correction for the finite basis (the Pulay stress):
       N       E                     dE             d eps       ncg     rms          rms(c)
DAV:   1    -0.353478461793E+03   -0.35348E+03   -0.75416E+00  8848   0.173E+01    0.599E+00
DAV:   2    -0.353431557215E+03    0.46905E-01   -0.40538E-01  9800   0.820E+00    0.376E+00
DAV:   3    -0.353443058885E+03   -0.11502E-01   -0.27809E-01  9816   0.441E+00    0.995E-01
DAV:   4    -0.353437982798E+03    0.50761E-02   -0.54936E-02  9912   0.206E+00    0.852E-01
DAV:   5    -0.353438838276E+03   -0.85548E-03   -0.77272E-03 10936   0.848E-01    0.378E-01
DAV:   6    -0.353438819742E+03    0.18533E-04   -0.10176E-03  9424   0.257E-01    0.126E-01
DAV:   7    -0.353438776494E+03    0.43248E-04   -0.25866E-04  9640   0.124E-01    0.573E-02
DAV:   8    -0.353438795661E+03   -0.19167E-04   -0.19464E-05  5032   0.574E-02    0.268E-02
DAV:   9    -0.353438772591E+03    0.23070E-04   -0.12021E-05  4648   0.592E-02    0.263E-02
DAV:  10    -0.353438789180E+03   -0.16589E-04   -0.49329E-06  4000   0.600E-02    0.890E-03
DAV:  11    -0.353438790591E+03   -0.14110E-05   -0.44042E-06  3960   0.310E-02
   1 F= -.35343879E+03 E0= -.35343879E+03  d E =-.133930E-30
  in kB      49.97353    48.71109    49.57303     0.00000    -0.00000     0.15241
  external pressure =       49.42 kB  Pullay stress =        0.00 kB

CsSnAs at 5 GPa, as DFT relaxed it:
Pnnm; a 6.836, b 12.830, c 4.038, α 90.0, β 90.0, γ 90.0
Cs 4g 0.254 0.477 0.500
Sn 4g 0.555 0.809 0.500
As 4g 0.455 0.685 0.000
Cs has 5 As at 3.51–4.01 Å; Sn has 3 As at 2.66–2.73 Å.

VASP's OSZICAR for CsSnAs at 5 GPa, and the stress from its OUTCAR, to which the script adds a correction for the finite basis (the Pulay stress):
       N       E                     dE             d eps       ncg     rms          rms(c)
DAV:   1    -0.264843033311E+03   -0.26484E+03   -0.47803E+00  6976   0.177E+01    0.550E+00
DAV:   2    -0.264838591568E+03    0.44417E-02   -0.24856E-01  8064   0.641E+00    0.325E+00
DAV:   3    -0.264848249080E+03   -0.96575E-02   -0.13273E-01  8224   0.271E+00    0.110E+00
DAV:   4    -0.264847281777E+03    0.96730E-03   -0.26769E-02  7792   0.171E+00    0.582E-01
DAV:   5    -0.264849043285E+03   -0.17615E-02   -0.85631E-03  7976   0.754E-01    0.283E-01
DAV:   6    -0.264848465654E+03    0.57763E-03   -0.21165E-03  7816   0.536E-01    0.584E-02
DAV:   7    -0.264848421102E+03    0.44552E-04   -0.53652E-04  8280   0.141E-01    0.152E-02
DAV:   8    -0.264848421466E+03   -0.36433E-06   -0.16919E-05  4880   0.537E-02
   1 F= -.26484842E+03 E0= -.26484842E+03  d E =-.176398E-31
  in kB      48.53656    50.53080    45.85518    -0.00000     0.00000     0.00000
  external pressure =       48.31 kB  Pullay stress =        0.00 kB

AlAs at 5 GPa, as DFT relaxed it:
F-43m; a 5.556, b 5.556, c 5.556, α 90.0, β 90.0, γ 90.0
Al 4c 0.250 0.250 0.250
As 4b 0.500 0.000 0.000
Al has 4 As at 2.41 Å.

VASP's OSZICAR for AlAs at 5 GPa, and the stress from its OUTCAR, to which the script adds a correction for the finite basis (the Pulay stress):
       N       E                     dE             d eps       ncg     rms          rms(c)
DAV:   1    -0.221625005287E+02   -0.22163E+02   -0.77684E-01  1488   0.475E+00    0.167E+00
DAV:   2    -0.221515364780E+02    0.10964E-01   -0.31301E-02  1728   0.121E+00    0.127E+00
DAV:   3    -0.221508473897E+02    0.68909E-03   -0.98786E-03  1600   0.603E-01    0.439E-01
DAV:   4    -0.221509214313E+02   -0.74042E-04   -0.87654E-04  1744   0.279E-01    0.173E-01
DAV:   5    -0.221509789445E+02   -0.57513E-04   -0.40003E-05  1648   0.385E-02    0.246E-02
DAV:   6    -0.221509673004E+02    0.11644E-04   -0.85368E-06  1680   0.331E-02    0.191E-02
DAV:   7    -0.221509691660E+02   -0.18656E-05   -0.17303E-07  1376   0.400E-03    0.481E-03
DAV:   8    -0.221509689977E+02    0.16835E-06   -0.33128E-08   976   0.145E-03
   1 F= -.22150969E+02 E0= -.22150969E+02  d E =-.256020E-50
  in kB      48.67747    48.67747    48.67747    -0.00000     0.00000    -0.00000
  external pressure =       48.68 kB  Pullay stress =        0.00 kB
